# A pull to the peak of the stress for S479: CsPoF3

Its self-consistent runs. A gap that is reported also takes in k-points off these meshes. More runs aren't shown, and the results use them
| Program | Functional | Cutoff (eV) | Cell | Å³/atom | k-points | Energy (eV) | Band edges on its mesh (eV) | Pressure (GPa) | Largest force (eV/Å) |
| --- | --- | --- | --- | --- | --- | --- | --- | --- | --- |
| Our DFT code | r2scan+rvv10 | 500 | Cs4Po4F12 | 22.432 | 14 | −100066.84943 | 5.2947 7.6728 | −0.063 | 0.0026 |
| Our DFT code | r2scan+rvv10 | 500 | Cs4Po4F12 | 22.724 | 14 | −100066.84120 | 5.1423 7.5141 | −0.383 | 0.0019 |
| Our DFT code | r2scan+rvv10 | 500 | Cs4Po4F12 | 22.561 | 14 | −100066.84348 | 5.2653 7.6379 | −0.258 | 0.0019 |
| Our DFT code | r2scan+rvv10 | 500 | Cs4Po4F12 | 22.431 | 14 | −100066.84749 | 5.2916 7.6960 | 0.004 | 0.0010 |
| Our DFT code | r2scan+rvv10 | 500 | Cs4Po4F12 | 22.631 | 14 | −100066.84013 | 5.2040 7.6477 | −0.037 | 0.0010 |
| Our DFT code | r2scan+rvv10 | 500 | Cs4Po4F12 | 22.648 | 14 | −100066.84035 | 5.1940 7.6352 | −0.060 | 0.0007 |
| Our DFT code | r2scan+rvv10 | 500 | Cs4Po4F12 | 22.651 | 14 | −100066.84031 | 5.1915 7.6324 | −0.066 | 0.0022 |
| Our DFT code | r2scan+rvv10 | 500 | Cs4Po4F12 | 22.936 | 14 | −100066.81067 | 5.0601 7.5752 | −0.084 | 0.0011 |
| Our DFT code | r2scan+rvv10 | 500 | Cs4Po4F12 | 22.997 | 14 | −100066.81059 | 5.0277 7.5474 | −0.142 | 0.0021 |
| Our DFT code | r2scan+rvv10 | 500 | Cs4Po4F12 | 22.975 | 14 | −100066.81078 | 5.0367 7.5583 | −0.116 | 0.0017 |
| Our DFT code | r2scan+rvv10 | 500 | Cs4Po4F12 | 22.975 | 14 | −100066.81070 | 5.0354 7.5563 | −0.113 | 0.0011 |
| Our DFT code | r2scan+rvv10 | 500 | Cs4Po4F12 | 22.979 | 14 | −100066.81088 | 5.0287 7.5505 | −0.107 | 0.0016 |
| Our DFT code | r2scan+rvv10 | 500 | Cs4Po4F12 | 22.979 | 14 | −100066.81083 | 5.0321 7.5542 | −0.113 | 0.0021 |
| Our DFT code | r2scan+rvv10 | 500 | Cs4Po4F12 | 22.979 | 14 | −100066.81086 | 5.0302 7.5523 | −0.113 | 0.0007 |
| Our DFT code | r2scan+rvv10 | 500 | Cs4Po4F12 | 23.269 | 14 | −100066.77223 | 4.8940 7.4909 | −0.107 | 0.0017 |
| Our DFT code | r2scan+rvv10 | 500 | Cs4Po4F12 | 23.342 | 14 | −100066.77426 | 4.8387 7.4458 | −0.155 | 0.0009 |
| Our DFT code | r2scan+rvv10 | 500 | Cs4Po4F12 | 23.343 | 14 | −100066.77514 | 4.8249 7.4365 | −0.142 | 0.0024 |
| Our DFT code | r2scan+rvv10 | 500 | Cs4Po4F12 | 23.325 | 14 | −100066.77517 | 4.8281 7.4429 | −0.112 | 0.0009 |
| Our DFT code | r2scan+rvv10 | 500 | Cs4Po4F12 | 23.321 | 14 | −100066.77501 | 4.8301 7.4448 | −0.107 | 0.0010 |
| Our DFT code | r2scan+rvv10 | 500 | Cs4Po4F12 | 22.820 | 14 | −100066.82714 | 5.1082 7.5897 | −0.098 | 0.0024 |
| Our DFT code | r2scan+rvv10 | 500 | Cs4Po4F12 | 22.807 | 14 | −100066.82724 | 5.1165 7.5966 | −0.085 | 0.0005 |
| Our DFT code | r2scan+rvv10 | 500 | Cs4Po4F12 | 22.812 | 14 | −100066.82731 | 5.1141 7.5939 | −0.093 | 0.0006 |
| Our DFT code | r2scan+rvv10 | 500 | Cs4Po4F12 | 23.156 | 14 | −100066.79273 | 4.9242 7.4960 | −0.100 | 0.0014 |
| Our DFT code | r2scan+rvv10 | 500 | Cs4Po4F12 | 23.152 | 14 | −100066.79258 | 4.9292 7.4966 | −0.096 | 0.0018 |
| Our DFT code | r2scan+rvv10 | 500 | Cs4Po4F12 | 23.161 | 14 | −100066.79262 | 4.9248 7.4945 | −0.112 | 0.0005 |
| Our DFT code | r2scan+rvv10 | 500 | Cs4Po4F12 | 23.168 | 14 | −100066.79269 | 4.9213 7.4906 | −0.123 | 0.0012 |
| Our DFT code | r2scan+rvv10 | 500 | Cs4Po4F12 | 23.164 | 14 | −100066.79269 | 4.9243 7.4933 | −0.117 | 0.0006 |
| Our DFT code | r2scan+rvv10 | 500 | Cs4Po4F12 | 23.161 | 14 | −100066.79265 | 4.9269 7.4954 | −0.110 | 0.0019 |
| Our DFT code | r2scan+rvv10 | 500 | Cs4Po4F12 | 22.897 | 14 | −100066.81960 | 5.0716 7.5727 | −0.106 | 0.0006 |
| Our DFT code | r2scan+rvv10 | 500 | Cs4Po4F12 | 22.896 | 14 | −100066.81966 | 5.0728 7.5730 | −0.106 | 0.0011 |
